# Thermoelectric transport: MoXeO3, polymorph S63

The nominal charges in MoXeO3 are Mo +4, Xe +2 and O -2.

Seebeck coefficient from the bands alone at 300 K, by net doping, for S63 with a gap of 3.35 eV, in μV/K (VASP, r²SCAN without spin–orbit coupling; BoltzTraP2; ± is the largest change with a tenth of the k-points left out)
| State | Carriers | 10¹⁸ per cm³ | 10¹⁹ | 10²⁰ | 10¹⁹, with the rate following the density of states |
| --- | --- | --- | --- | --- | --- |
| S63 | holes (too heavy for band transport) | +675 | +477 ± 2 | +281 | +420 |
| S63 | electrons | −564 | −366 ± 1 | −171 | −360 |

No power factor or zT
Neither is given for holes and electrons, since their scattering wasn't calculated.
